# A comparison of magnetic orders under pressure for S5: FrMnCl3

Its self-consistent runs. A gap that is reported also takes in k-points off these meshes
| Program | Functional | Cutoff (eV) | Cell | Å³/atom | k-points | Energy (eV) | Band edges on its mesh (eV) | Pressure (GPa) | Largest force (eV/Å) |
| --- | --- | --- | --- | --- | --- | --- | --- | --- | --- |
| Our DFT code | r2scan+rvv10 (spin) | 500 | Fr4Mn4Cl12 | 28.627 | 38 | −87529.08137 | 4.7801 8.2850 | −0.227 | 0.0020 |
| Our DFT code | r2scan+rvv10 (spin) | 500 | Fr4Mn4Cl12 | 28.914 | 38 | −87529.07243 | 4.6776 8.1871 | −0.397 | 0.0002 |
| Our DFT code | r2scan+rvv10 (spin) | 500 | Fr4Mn4Cl12 | 28.914 | 38 | −87529.06538 | 4.6756 8.1990 | −0.419 | 0.0002 |
| Our DFT code | r2scan+rvv10 (spin) | 500 | Fr4Mn4Cl12 | 28.914 | 38 | −87529.06492 | 4.6747 8.1996 | −0.419 | 0.0002 |
| Our DFT code | r2scan+rvv10 (spin) | 500 | Fr4Mn4Cl12 | 28.627 | 38 | −87529.08573 | 4.7937 8.2656 | −0.192 | 0.0021 |
| Our DFT code | r2scan+rvv10 (spin) | 500 | Fr4Mn4Cl12 | 28.627 | 38 | −87529.07848 | 4.7885 8.2852 | −0.223 | 0.0018 |
| Our DFT code | r2scan+rvv10 (spin) | 500 | Fr4Mn4Cl12 | 28.627 | 38 | −87529.07890 | 4.7865 8.2851 | −0.224 | 0.0002 |
| Our DFT code | r2scan+rvv10 (spin) | 500 | Fr4Mn4Cl12 | 28.060 | 38 | −87529.08146 | 5.0054 8.4714 | 0.177 | 0.0002 |
| Our DFT code | r2scan+rvv10 (spin) | 500 | Fr4Mn4Cl12 | 29.205 | 38 | −87529.05377 | 4.5613 8.1034 | −0.585 | 0.0017 |
| Our DFT code | r2scan+rvv10 (spin) | 500 | Fr4Mn4Cl12 | 28.060 | 38 | −87529.08151 | 5.0049 8.4714 | 0.177 | 0.0002 |
| Our DFT code | r2scan+rvv10 (spin) | 500 | Fr4Mn4Cl12 | 29.205 | 38 | −87529.05375 | 4.5617 8.1035 | −0.585 | 0.0017 |
| Our DFT code | r2scan+rvv10 (spin) | 500 | Fr4Mn4Cl12 | 28.060 | 38 | −87528.90558 | 5.3292 7.6133 | 0.427 | 0.0222 |
| Our DFT code | r2scan+rvv10 (spin) | 500 | Fr4Mn4Cl12 | 28.627 | 38 | −87528.91672 | 5.0942 7.4418 | 0.005 | 0.0210 |
| Our DFT code | r2scan+rvv10 (spin) | 500 | Fr4Mn4Cl12 | 29.205 | 38 | −87528.89979 | 4.8657 7.2748 | −0.370 | 0.0193 |
